# A swap for S1: MnAg2B12O21

Its self-consistent runs, the preliminary ones and those for corrections included. Energies and band edges depend on the cutoff and k-points, and different programs and functionals share no zero. A gap that is reported also takes in k-points off these meshes
| Program | Functional | Cutoff (eV) | Cell | Å³/atom | k-points | Energy (eV) | Band edges on its mesh (eV) | Pressure (GPa) | Largest force (eV/Å) |
| --- | --- | --- | --- | --- | --- | --- | --- | --- | --- |
| Our DFT code | r2scan+rvv10 (spin) | 500 | Ag2Mn1B12O21 | 10.024 | 11 | −32945.88256 | 5.1412 6.0162 | 0.127 | 0.0913 |
| Our DFT code | r2scan+rvv10 (spin) | 500 | Ag2Mn1B12O21 | 10.034 | 13 | −32945.88409 | 5.1227 6.0142 | −0.008 | 0.0068 |
| Our DFT code | r2scan+rvv10 (spin) | 500 | Ag2Mn1B12O21 | 10.034 | 26 | −32945.88408 | 5.1128 6.0142 | −0.008 | 0.0069 |
| Our DFT code | r2scan+rvv10 (spin) | 500 | Mn3Ag6B36O63 | 10.034 | 14 | −98835.39968 | 5.3703 5.8251 | 1.085 | 0.0252 |
| Our DFT code | r2scan+rvv10 (spin) | 500 | Mn3Ag6B36O63 | 10.034 | 14 | −98835.39381 | 5.3659 5.8238 | 1.087 | 0.0247 |
| Our DFT code | r2scan+rvv10 (spin) | 500 | Mn3Ag6B36O63 | 10.034 | 14 | −98835.39493 | 5.3726 5.8254 | 1.088 | 0.0246 |
| Our DFT code | r2scan+rvv10 (spin) | 500 | Mn3Ag6B36O63 | 10.034 | 14 | −98835.39976 | 5.3705 5.8267 | 1.090 | 0.0159 |
| Our DFT code | r2scan+rvv10 (spin) | 500 | Mn3Ag6B36O63 | 10.034 | 14 | −98835.39376 | 5.3660 5.8255 | 1.092 | 0.0277 |
| Our DFT code | r2scan+rvv10 (spin) | 500 | Mn3Ag6B36O63 | 10.034 | 14 | −98835.39494 | 5.3723 5.8270 | 1.093 | 0.0268 |
| Our DFT code | r2scan+rvv10 (spin) | 500 | Ag2Mn1B12O21 | 10.034 | 34 | −32945.88399 | 5.1242 6.0142 | −0.008 | 0.0069 |
| Our DFT code | r2scan+rvv10 (spin) | 500 | Ag2Mn1B12O21 | 10.034 | 26 | −32945.88408 | 5.1128 6.0142 |  |  |
| Our DFT code | r2scan+rvv10 (spin) | 500 | Ag2Mn1B12O21 | 10.034 | 17 | −32945.88401 | 5.1242 6.0142 | −0.008 | 0.0069 |
| Our DFT code | r2scan+rvv10 (spin) | 500 | Mn3Ag6B36O63 | 10.034 | 28 | −98835.39962 | 5.3703 5.8251 | 1.085 | 0.0251 |
| Our DFT code | r2scan+rvv10 (spin) | 500 | Mn3Ag6B36O63 | 10.034 | 28 | −98835.39969 | 5.3705 5.8267 | 1.090 | 0.0160 |
| Our DFT code | r2scan+rvv10 (spin) | 500 | Ag6Mn3B36O63 | 10.034 | 14 | −98837.65166 | 5.1254 6.0101 | −0.010 | 0.0059 |
| Our DFT code | r2scan+rvv10 (spin) | 500 | Ag6Mn3B36O63 | 10.034 | 28 | −98837.65160 | 5.1254 6.0101 | −0.010 | 0.0058 |
